# A pull to the peak of the stress for F1-1: ThMn3Re2

Its self-consistent runs, the preliminary ones and those for corrections included. Energies and band edges depend on the cutoff and k-points, and different programs and functionals share no zero. This build of our DFT code has its own zero of energy, so its totals and levels can't be compared with an earlier build's, and its gaps can differ too
| Program | Functional | Cutoff (eV) | Cell | Å³/atom | k-points | Energy (eV) | Pressure (GPa) | Largest force (eV/Å) |
| --- | --- | --- | --- | --- | --- | --- | --- | --- |
| Our DFT code | r2scan+rvv10 (spin) | 500 | Th6Re12Mn18 | 16.049 | 6 | −319.01649 | 1.971 | 1.4370 |
| Our DFT code | r2scan+rvv10 (spin) | 500 | Th6Re12Mn18 | 16.222 | 25 | −319.58556 | 0.010 | 0.0046 |
| Our DFT code | r2scan+rvv10 (spin) | 500 | Th6Re12Mn18 | 16.222 | 59 | −319.58712 | 0.008 | 0.0074 |
| Our DFT code | r2scan+rvv10 (spin) | 500 | Th6Re12Mn18 | 16.293 | 40 | −319.55516 | −0.473 | 0.0015 |
| Our DFT code | r2scan+rvv10 (spin) | 500 | Th6Re12Mn18 | 16.523 | 40 | −319.50490 | −2.215 | 0.0006 |
| Our DFT code | r2scan+rvv10 (spin) | 500 | Th6Re12Mn18 | 16.323 | 40 | −319.52326 | −0.472 | 0.0014 |
| Our DFT code | r2scan+rvv10 (spin) | 500 | Th6Re12Mn18 | 16.292 | 40 | −319.54446 | −0.415 | 0.0016 |
| Our DFT code | r2scan+rvv10 (spin) | 500 | Th6Re12Mn18 | 16.297 | 40 | −319.55682 | −0.535 | 0.0020 |
| Our DFT code | r2scan+rvv10 (spin) | 500 | Th6Re12Mn18 | 16.509 | 40 | −319.16239 | −1.846 | 0.0016 |
| Our DFT code | r2scan+rvv10 (spin) | 500 | Th6Re12Mn18 | 16.512 | 40 | −319.16267 | −1.858 | 0.0002 |
| Our DFT code | r2scan+rvv10 (spin) | 500 | Th6Re12Mn18 | 16.776 | 40 | −318.09942 | −2.912 | 0.0081 |
| Our DFT code | r2scan+rvv10 (spin) | 500 | Th6Re12Mn18 | 16.791 | 40 | −318.10017 | −3.025 | 0.0032 |
| Our DFT code | r2scan+rvv10 (spin) | 500 | Th6Re12Mn18 | 17.046 | 40 | −316.69571 | −3.523 | 0.0038 |
| Our DFT code | r2scan+rvv10 (spin) | 500 | Th6Re12Mn18 | 17.073 | 40 | −316.70317 | −3.670 | 0.0064 |
| Our DFT code | r2scan+rvv10 (spin) | 500 | Th6Re12Mn18 | 17.331 | 40 | −315.07240 | −3.894 | 0.0046 |
| Our DFT code | r2scan+rvv10 (spin) | 500 | Th6Re12Mn18 | 17.389 | 40 | −315.07721 | −4.263 | 0.0077 |
| Our DFT code | r2scan+rvv10 (spin) | 500 | Th6Re12Mn18 | 17.683 | 40 | −313.43125 | −4.148 | 0.0039 |
| Our DFT code | r2scan+rvv10 (spin) | 500 | Th6Re12Mn18 | 17.613 | 40 | −313.44011 | −3.731 | 0.0065 |
| Our DFT code | r2scan+rvv10 (spin) | 500 | Th6Re12Mn18 | 17.234 | 40 | −315.91661 | −4.009 | 0.0103 |
| Our DFT code | r2scan+rvv10 (spin) | 500 | Th6Re12Mn18 | 17.504 | 40 | −314.22815 | −4.082 | 0.0108 |
| Our DFT code | r2scan+rvv10 (spin) | 500 | Th6Re12Mn18 | 17.515 | 40 | −314.22904 | −4.141 | 0.0046 |
| Our DFT code | r2scan+rvv10 (spin) | 500 | Th6Re12Mn18 | 17.312 | 40 | −315.50179 | −4.163 | 0.0055 |
